# Local structure and the atoms' vibrations: K5Mn5Se3Br9, polymorph S57

The nominal charges in K5Mn5Se3Br9 are K +1, Mn +2, Se -2 and Br -1.

Local structure and the atoms' vibrations of polymorph S57: near contacts, from the learned potential's harmonic phonons
| Pair | Contacts in the primitive cell | Mean length (Å) | Static variance (Å²) | Thermal σ² at 20 K (Å²) | At 300 K | Range of lengths (Å) | Range of σ² at 300 K |
| --- | --- | --- | --- | --- | --- | --- | --- |
| K–Se from 3.35 Å | 4 | 3.386 | 0.0013 | 0.0060 | 0.0274 | 3.351 to 3.441 | 0.0246 to 0.0333 |
| K–Se from 3.75 Å | 2 | 3.806 | 0.0027 | 0.0098 | 0.0713 | 3.755 to 3.858 | 0.0644 to 0.0781 |
| K–Se from 4.24 Å | 1 | 4.235 | 0.0000 | 0.0099 | 0.0731 | 4.235 to 4.235 | 0.0731 to 0.0731 |
| K–Br from 3.12 Å | 29 | 3.297 | 0.0074 | 0.0061 | 0.0276 | 3.125 to 3.475 | 0.0156 to 0.0488 |
| K–Br from 4.03 Å | 2 | 4.093 | 0.0046 | 0.0110 | 0.0842 | 4.026 to 4.161 | 0.0831 to 0.0853 |
| Mn–Se | 10 | 2.577 | 0.0040 | 0.0027 | 0.0070 | 2.510 to 2.732 | 0.0050 to 0.0137 |
| Mn–Br | 11 | 2.576 | 0.0043 | 0.0028 | 0.0074 | 2.507 to 2.726 | 0.0052 to 0.0142 |

The atoms' vibrations in S57, where β is the reduced partition function ratio for a nominal isotope one unit heavier than the element's mean mass
| Element | Kinetic energy at 300 K (meV) | Mean force constant (N/m) | 1000 ln β per mass unit at 300 K | At 600 K |
| --- | --- | --- | --- | --- |
| K | 39.74 | 30 | 0.92 | 0.23 |
| Mn | 40.96 | 97 | 1.51 | 0.38 |
| Se | 40.36 | 100 | 0.76 | 0.19 |
| Br | 39.60 | 52 | 0.39 | 0.10 |

Limits and warnings
The motion is harmonic, so the peaks are symmetric. These values have no error bar of their own.
For these phonons DFT's structure of S57 was relaxed afresh in the learned potential, which changed it by 0.7% in volume and up to 1.20 Å in an atom's place. The phonons are those of the result, which can differ from the search's structure too.
The potential has no spins, so magnetic order, its heat capacity and its coupling to the lattice are left out.
In S57 52% of the rms force at 600 K isn't harmonic, so its values at that temperature and above are rough.
For K in S57 41% of the rms force isn't harmonic at 300 K, so that element's motion is rough from there.
No separate long-range electric term is added to the phonons, so the splitting of longitudinal from transverse optical modes is missing at Γ and rough near it.

Wall time and hardware
The phonons, the pair distributions and the neutron spectra together, in the learned potential, for S57 (22 atoms in the cell): 16 s on one H100 and 20 CPU cores, both shared with up to five other calculations.


Relaxed in the learned potential, S57 has the same structure as S21, with no atom over 0.01 Å from its counterpart. So these
  values are that one structure's, and can't tell those polymorphs apart.